# More states and competing phases in DFT: BaSrHgPbO4

DFT here is VASP in r²SCAN+rVV10.

Hg, as DFT relaxed it:
P-1; a 3.237, b 3.366, c 7.764, α 99.0, β 91.2, γ 115.5
Hg 2i 0.601 0.695 0.334
Hg 1a 0.000 0.000 0.000
Hg has 10 or 11 neighbours at 3.04–3.52 Å.

The relaxation of Hg on the coarser k-mesh, printed by the script:
step   energy/eV  volume/Å³  force/(eV/Å)  pressure/GPa  cycles
   1  -146.02404     81.697        0.0151         -1.28       9
   2  -146.03698     80.073        0.0201         -1.04      10
   3   -146.0619       75.1        0.0212         0.243      12
   4  -146.07159     74.316         0.034          0.43      11
   5   -146.0723     75.167         0.056         0.021      10
   6  -146.07533      75.29        0.0171        -0.011      10
   7   -146.0737     74.761        0.0224         0.307      10
   8  -146.07687      74.76        0.0066         0.248      10
   9  -146.07674     75.288        0.0098         0.001      10
  10  -146.07736      75.03        0.0037          0.13      11

VASP's OSZICAR for Hg, on the final 11×11×5 k-mesh:
       N       E                     dE             d eps       ncg     rms          rms(c)
DAV:   1    -0.146093243800E+03   -0.14609E+03   -0.90973E-01 37707   0.133E+01    0.144E+00
DAV:   2    -0.146056653949E+03    0.36590E-01   -0.11874E-01 43038   0.460E+00    0.455E-01
DAV:   3    -0.146055020065E+03    0.16339E-02   -0.13139E-02 40694   0.104E+00    0.203E-01
DAV:   4    -0.146054871981E+03    0.14808E-03   -0.38257E-04 36647   0.290E-01    0.133E-01
DAV:   5    -0.146054770684E+03    0.10130E-03   -0.23624E-04 33106   0.138E-01    0.361E-02
DAV:   6    -0.146054773601E+03   -0.29166E-05   -0.26475E-05 39434   0.560E-02    0.160E-02
DAV:   7    -0.146054776112E+03   -0.25118E-05   -0.10495E-06 22444   0.882E-03    0.722E-03
DAV:   8    -0.146054778247E+03   -0.21346E-05   -0.57570E-07 17073   0.103E-02    0.183E-03
DAV:   9    -0.146054778467E+03   -0.22032E-06   -0.33208E-07 15956   0.506E-03
   1 F= -.14605478E+03 E0= -.14605342E+03  d E =-.271433E-02

SrO, as DFT relaxed it:
Fm-3m; a 5.142, b 5.142, c 5.142, α 90.0, β 90.0, γ 90.0
Sr 4b 0.500 0.000 0.000
O 4a 0.000 0.000 0.000
Sr has 6 O at 2.57 Å.

The relaxation of SrO on the coarser k-mesh, printed by the script:
step  energy/eV  volume/Å³  force/(eV/Å)  pressure/GPa  cycles
   1   -31.4027     34.426             0         -1.19       8
   2  -31.40432     33.981             0         0.037      11

VASP's OSZICAR for SrO, on the final 8×8×8 k-mesh:
       N       E                     dE             d eps       ncg     rms          rms(c)
DAV:   1    -0.314971178355E+02   -0.31497E+02   -0.17683E+00  1856   0.416E+00    0.125E+01
DAV:   2    -0.314091922687E+02    0.87926E-01   -0.71732E-01  2880   0.352E+00    0.652E+00
DAV:   3    -0.314056454345E+02    0.35468E-02   -0.54364E-02  2688   0.120E+00    0.273E+00
DAV:   4    -0.314043611491E+02    0.12843E-02   -0.92427E-03  2544   0.352E-01    0.147E-01
DAV:   5    -0.314043638633E+02   -0.27142E-05   -0.33244E-04  2048   0.944E-02    0.320E-01
DAV:   6    -0.314043641973E+02   -0.33393E-06   -0.96079E-06  2560   0.217E-02    0.788E-02
DAV:   7    -0.314043655361E+02   -0.13389E-05   -0.21850E-06  2256   0.706E-03    0.298E-03
DAV:   8    -0.314043655366E+02   -0.47908E-09   -0.13108E-07  1744   0.201E-03
   1 F= -.31404366E+02 E0= -.31404366E+02  d E =-.392627E-41

Ba3Pb2O7, as DFT relaxed it:
Cmcm; a 21.602, b 6.147, c 6.073, α 90.0, β 90.0, γ 90.0
Ba 8g 0.815 0.759 0.750
Ba 4c 0.000 0.248 0.250
Pb 8g 0.902 0.750 0.250
O 8e 0.914 0.000 0.000
O 8e 0.892 0.500 0.500
O 8g 0.803 0.793 0.250
O 4c 0.000 0.313 0.750
Ba has 8 or 11 O at 2.57–3.19 Å; Pb has 6 O at 2.15–2.18 Å.

The relaxation of Ba3Pb2O7 on the coarser k-mesh, printed by the script:
step   energy/eV  volume/Å³  force/(eV/Å)  pressure/GPa  cycles
   1  -518.67511    408.395          0.15         -1.42       9
   2  -518.70366    403.207        0.0193         0.009      11

VASP's OSZICAR for Ba3Pb2O7, on the final 4×4×2 k-mesh:
       N       E                     dE             d eps       ncg     rms          rms(c)
DAV:   1    -0.518878685275E+03   -0.51888E+03   -0.55300E+00  5864   0.178E+01    0.206E+00
DAV:   2    -0.518879612906E+03   -0.92763E-03   -0.42551E-01  7080   0.422E+00    0.122E+00
DAV:   3    -0.518873943294E+03    0.56696E-02   -0.94695E-02  6920   0.166E+00    0.523E-01
DAV:   4    -0.518872250069E+03    0.16932E-02   -0.14877E-02  7080   0.104E+00    0.271E-01
DAV:   5    -0.518872082522E+03    0.16755E-03   -0.32611E-03  7192   0.343E-01    0.713E-02
DAV:   6    -0.518872122092E+03   -0.39571E-04   -0.37714E-04  7192   0.137E-01    0.327E-02
DAV:   7    -0.518872122189E+03   -0.97039E-07   -0.54354E-05  5416   0.503E-02
   1 F= -.51887212E+03 E0= -.51887212E+03  d E =-.250942E-40

Ba7Pb17O24, as DFT relaxed it:
Pm; a 7.717, b 18.702, c 7.808, α 90.0, β 118.7, γ 90.0
Ba 1a 0.332 0.000 0.630
Ba 2c 0.333 0.336 0.666
Ba 1b 0.666 0.500 0.335
Ba 2c 0.669 0.834 0.344
Ba 1a 0.330 0.000 0.119
Pb 1b 0.658 0.500 0.829
Pb 2c 0.654 0.168 0.842
Pb 1b 0.169 0.500 0.833
Pb 2c 0.167 0.828 0.828
Pb 1b 0.169 0.500 0.350
Pb 2c 0.181 0.828 0.349
Pb 2c 0.822 0.336 0.654
Pb 1a 0.836 0.000 0.648
Pb 2c 0.828 0.335 0.167
Pb 1a 0.810 0.000 0.137
Pb 2c 0.348 0.664 0.173
O 2c 0.605 0.416 0.993
O 2c 0.615 0.752 0.025
O 2c 0.577 0.081 0.987
O 2c 0.336 0.183 0.671
O 1b 0.335 0.500 0.671
O 2c 0.031 0.918 0.632
O 2c 0.981 0.249 0.603
O 2c 0.008 0.416 0.618
O 2c 0.671 0.345 0.336
O 1a 0.694 0.000 0.338
O 2c 0.384 0.583 0.392
O 2c 0.405 0.252 0.389
O 2c 0.387 0.912 0.384
Ba has 5 to 8 O at 2.49–3.12 Å; Pb has 3 O at 2.13–2.22 Å.

The relaxation of Ba7Pb17O24 on the coarser k-mesh, printed by the script:
step    energy/eV  volume/Å³  force/(eV/Å)  pressure/GPa  cycles
   1  -1358.71151   1042.006        0.1888        -1.175       9
   2   -1358.8679   1021.286        0.2099        -0.837      11
   3  -1358.98048   1000.443        0.2128        -0.314      12
   4  -1359.02587    984.579        0.1051         0.098      12
   5  -1359.01981    984.584        0.2083         0.104      13
   6  -1359.03801    989.327        0.0424        -0.092      13
   7  -1359.03703    989.328        0.0675        -0.077      13
   8  -1359.04017     987.74        0.0422         0.039      11
   9  -1359.04152    988.848        0.0146        -0.016      12

VASP's OSZICAR for Ba7Pb17O24, on the final 4×4×2 k-mesh:
       N       E                     dE             d eps       ncg     rms          rms(c)
DAV:   1    -0.135934650755E+04   -0.13593E+04   -0.10777E+01 16368   0.181E+01    0.347E+00
DAV:   2    -0.135908042187E+04    0.26609E+00   -0.13897E+00 20376   0.698E+00    0.153E+00
DAV:   3    -0.135908535403E+04   -0.49322E-02   -0.27795E-01 20432   0.229E+00    0.105E+00
DAV:   4    -0.135908831743E+04   -0.29634E-02   -0.81080E-02 20888   0.181E+00    0.536E-01
DAV:   5    -0.135908297628E+04    0.53411E-02   -0.26230E-02 20232   0.745E-01    0.138E-01
DAV:   6    -0.135908327665E+04   -0.30037E-03   -0.34223E-03 20016   0.268E-01    0.734E-02
DAV:   7    -0.135908336315E+04   -0.86495E-04   -0.60657E-04 18672   0.115E-01    0.394E-02
DAV:   8    -0.135908334191E+04    0.21231E-04   -0.10927E-04 13600   0.855E-02    0.958E-03
DAV:   9    -0.135908334362E+04   -0.17092E-05   -0.25477E-05  9688   0.328E-02
   1 F= -.13590833E+04 E0= -.13590833E+04  d E =-.283421-110

BaPbO2, as DFT relaxed it:
P21/c; a 5.288, b 10.978, c 5.462, α 90.0, β 92.1, γ 90.0
Ba 4e 0.987 0.627 0.247
Pb 4e 0.493 0.627 0.740
O 4e 0.476 0.676 0.137
O 4e 0.914 0.877 0.254
Ba has 6 O at 2.71–2.80 Å; Pb has 3 O at 2.22–2.25 Å.

The relaxation of BaPbO2 on the coarser k-mesh, printed by the script:
step   energy/eV  volume/Å³  force/(eV/Å)  pressure/GPa  cycles
   1  -411.61378    323.888        0.0388        -1.123      10
   2  -411.63859    317.452        0.0408        -0.047      12
   3  -411.64347    316.891         0.008         0.023      12

VASP's OSZICAR for BaPbO2, on the final 5×4×2 k-mesh:
       N       E                     dE             d eps       ncg     rms          rms(c)
DAV:   1    -0.411839458351E+03   -0.41184E+03   -0.67952E+00  7072   0.230E+01    0.386E+00
DAV:   2    -0.411600491027E+03    0.23897E+00   -0.11531E+00  7976   0.117E+01    0.108E+00
DAV:   3    -0.411605872012E+03   -0.53810E-02   -0.16443E-01  6856   0.246E+00    0.605E-01
DAV:   4    -0.411604738395E+03    0.11336E-02   -0.25901E-02  7792   0.105E+00    0.318E-01
DAV:   5    -0.411604218499E+03    0.51990E-03   -0.45975E-03  7408   0.672E-01    0.982E-02
DAV:   6    -0.411604302899E+03   -0.84400E-04   -0.17541E-03  7824   0.250E-01    0.555E-02
DAV:   7    -0.411604302593E+03    0.30544E-06   -0.43283E-04  7224   0.210E-01    0.237E-02
DAV:   8    -0.411604294534E+03    0.80595E-05   -0.38333E-05  5376   0.723E-02    0.823E-03
DAV:   9    -0.411604293996E+03    0.53745E-06   -0.17795E-05  4864   0.321E-02
   1 F= -.41160429E+03 E0= -.41160429E+03  d E =-.604354E-57

Sr6PbO8, as DFT relaxed it:
Fm-3m; a 10.172, b 10.172, c 10.172, α 90.0, β 90.0, γ 90.0
Sr 24d 0.250 0.000 0.750
Pb 4a 0.000 0.000 0.000
O 8c 0.250 0.250 0.750
O 24e 0.500 0.720 0.000
Sr has 6 O at 2.54–2.56 Å; Pb has 6 O at 2.24 Å.

The relaxation of Sr6PbO8 on the coarser k-mesh, printed by the script:
step   energy/eV  volume/Å³  force/(eV/Å)  pressure/GPa  cycles
   1  -259.24995    265.632        0.0123        -0.789      10
   2   -259.2554    263.128        0.0048         0.019      15

VASP's OSZICAR for Sr6PbO8, on the final 4×4×4 k-mesh:
       N       E                     dE             d eps       ncg     rms          rms(c)
DAV:   1    -0.259291021816E+03   -0.25929E+03   -0.31395E+00  1848   0.118E+01    0.311E+01
DAV:   2    -0.259260003265E+03    0.31019E-01   -0.22687E-01  2320   0.392E+00    0.190E+01
DAV:   3    -0.259263370110E+03   -0.33668E-02   -0.13784E-01  2112   0.212E+00    0.397E+00
DAV:   4    -0.259257340146E+03    0.60300E-02   -0.59233E-02  2328   0.193E+00    0.335E+00
DAV:   5    -0.259256894406E+03    0.44574E-03   -0.89656E-03  2272   0.768E-01    0.120E+00
DAV:   6    -0.259256616739E+03    0.27767E-03   -0.14694E-03  2384   0.291E-01    0.229E-01
DAV:   7    -0.259256620167E+03   -0.34287E-05   -0.97228E-05  2016   0.567E-02    0.182E-02
DAV:   8    -0.259256620371E+03   -0.20417E-06   -0.50011E-06  1272   0.247E-02
   1 F= -.25925662E+03 E0= -.25925662E+03  d E =-.496432E-21

SrHgO2, as DFT relaxed it:
R-3m; a 3.803, b 3.803, c 19.045, α 90.0, β 90.0, γ 120.0
Sr 3b 0.333 0.667 0.167
Hg 3a 0.000 0.000 0.000
O 6c 0.667 0.333 0.230
Sr has 6 O at 2.51 Å; Hg has 2 O at 1.96 Å.

The relaxation of SrHgO2 on the coarser k-mesh, printed by the script:
step  energy/eV  volume/Å³  force/(eV/Å)  pressure/GPa  cycles
   1   -87.2793     81.235        0.0333        -1.054       8
   2  -87.28568      79.62        0.0325         0.077      11
   3  -87.28584     79.508        0.0007         0.048      12

VASP's OSZICAR for SrHgO2, on the final 7×7×4 k-mesh:
       N       E                     dE             d eps       ncg     rms          rms(c)
DAV:   1    -0.873637577978E+02   -0.87364E+02   -0.98271E-01  5352   0.935E+00    0.148E+01
DAV:   2    -0.872952446171E+02    0.68513E-01   -0.21597E-01  6992   0.493E+00    0.800E+00
DAV:   3    -0.872869050813E+02    0.83395E-02   -0.41493E-02  6112   0.220E+00    0.965E-01
DAV:   4    -0.872860974507E+02    0.80763E-03   -0.53608E-03  6512   0.903E-01    0.458E-01
DAV:   5    -0.872860699799E+02    0.27471E-04   -0.48190E-04  5980   0.195E-01    0.351E-01
DAV:   6    -0.872860882087E+02   -0.18229E-04   -0.13100E-04  6140   0.113E-01    0.136E-01
DAV:   7    -0.872860838087E+02    0.44000E-05   -0.45255E-05  6460   0.631E-02    0.209E-02
DAV:   8    -0.872860843680E+02   -0.55935E-06   -0.46691E-06  5328   0.197E-02
   1 F= -.87286084E+02 E0= -.87286084E+02  d E =-.102100-113
